# Excerpts of the magnetic runs: GdHoScSnBr11 (part 3 of 3)

These runs are our DFT code's, and start from VASP's structure. Unless another functional is named they are based on r²SCAN, with a Hubbard U where the polymorph has one.

The nominal charges in GdHoScSnBr11 are Gd +3, Ho +3, Sc +3, Sn +2 and Br -1.

That rival above the lowest order, polymorph S382. It is the closest among the orders that fit one supercell with the lowest, kept their moments before the hybrid and differ from it in the fitted pairs' alignments. The hybrid's difference is rounded to a hundredth of a meV
functional  meV a primitive cell
r²SCAN+U    0.005
HSE06       0.000

Classical Monte Carlo on the fitted couplings, without anisotropy, polymorph S382. Those that aren't determined keep the damped fit's own values. The order parameter m is the root of the spins' share in their strongest wavevector, and the other columns are the largest cell's. χ is from the net moment's mean square with nothing subtracted, so in a cell with a net moment it grows with the cell
T (K)   m, 384 spins  m, 1200 spins  m, 3920 spins  C (k_B a spin)  χ (μB/T a spin)  net moment / saturation  wavevector
0.0154  0.890         0.889          0.890          0.98            1.06e+05         0.248                    0 0 0
0.0204  0.846         0.854          0.854          1.01            7.46e+04         0.239                    0 0 0
0.0271  0.814         0.805          0.782          0.97            4.77e+04         0.220                    0 0 0
0.036   0.720         0.697          0.711          1.15            3.02e+04         0.202                    0 0 0
0.0478  0.573         0.525          0.515          1.35            1.23e+04         0.148                    0 0 0
0.0634  0.322         0.236          0.164          1.04            518              0.033                    0 0.071 0
0.0841  0.235         0.155          0.096          0.63            98.6             0.017                    0 0.071 0
0.112   0.203         0.130          0.080          0.56            29.2             0.010                    0 0.071 0

Peaks in that Monte Carlo, polymorph S382
spins  peak of m's variance (K)  maximum of smoothed C (K)  its height (k_B a spin)
384    0.05                      0.0478                     1.35
1200   0.06                      0.055                      1.49
3920   0.05                      0.0513                     1.36
peak of m's variance for 8 sets of couplings drawn from the fit's errors, each cooled through half as many temperatures, 384 spins (K): 0.08, 0.04, 0.05, 0.09, 0.08, 0.08, 0.07, 0.11
their standard deviation (K): 0.02
m at the lowest temperature (0.0108 K), from the smallest cell to the largest: 0.930, 0.923, 0.924
the largest cell's strongest wavevector at the 22 temperatures below the peak: 0 0 0 at 22
its highest m there: 0.924

The lowest order after its own relaxation in r²SCAN+U+D4, polymorph S382
state         atoms  volume (Å³ an atom)  space group  E (eV)       gap (eV)  moments (μB)
lowest order  15     33.511               P1           -59606.8073  2.905     Gd +7.02 Ho -4.00



Our DFT code, the run with spin–orbit coupling, polymorph S382. Fully relativistic potentials give this energy a zero of its own.
  R²SCAN+U gives a shell that isn't half full too little orbital moment, in an f shell by several times, so its orbital and total
  moments here are unreliable
Magnetization: |M| = 4.9402 μB,  M = (+4.9402, +0.0021, -0.0037) μB
E sigma→0 (E₀):  -59512.237118 eV
--- Hubbard shell moments (per corrected site; Tr N in electrons; μ in μ_B) ---
  shell 0 (Gd): Tr N=7.0596  μ_S=(+0.9833, +0.0015, -0.0027)  μ_L=(+0.0290, +0.0009, -0.0013)  μ=(+1.0123, +0.0024, -0.0040)
  shell 1 (Ho): Tr N=10.0075  μ_S=(+3.8842, +0.0001, -0.0000)  μ_L=(+1.0613, +0.0006, +0.0003)  μ=(+4.9455, +0.0007, +0.0002)

Our DFT code, high-frequency dielectric tensor by linear response in HSE06, polymorph S382, and the hybrid's share of exact exchange
  3.487   -0.069    0.017
 -0.069    3.674   -0.077
  0.017   -0.077    3.608
3 / trace = 3 / 10.769 = 0.279
Our DFT code warned that the k-mesh looks too coarse for this response.

On the structure relaxed in r2SCAN+EpsX+D4, polymorph S382 (15 atoms, P1, 33.27 Å³ an atom). The gaps are between the points of a coarse k-mesh, and so are upper limits
method and order                E (eV)        gap (eV)  net moment (μB)  moments (μB)
r2SCAN+EpsX+D4, lowest order    -59594.5319   5.188     3.0              Gd +7.02 Ho -4.01
r2SCAN+EpsX+D4, parallel spins  -59594.5317   5.186     11.0             Gd +7.02 Ho +4.01
HSE06+D4, lowest order          -59483.50987  3.978     3.0              Gd +7.00 Ho -3.99

The lowest order's own cell after that relaxation, and its moments over 0.3 μB, polymorph S382
a =   6.9931  -0.0112   0.0020  (Å; length 6.993)
b =  -2.3775   6.8800  -0.0249  (Å; length 7.279)
c =  -2.0185  -1.7210  10.3837  (Å; length 10.717)
element  fractional position   moment (μB)
Gd       0.4090 0.4387 0.4919  +7.02
Ho       0.3353 0.4959 0.0909  -4.01

Starting structure, polymorph S400 (state S417), from a relaxation in r²SCAN+rVV10 that didn't meet its tolerances
atoms  volume (Å³ an atom)
60     31.445

Our DFT code, linear response in r²SCAN+U, polymorph S400, in a first state, with U in = Gd 4.0 eV, Ho 4.0 eV, cell repeated 1×1×1
Crystal: 60 atoms, lattice volume = 1886.708 Å³
The response gave no U.

Mean energy of the shell's filled levels (eV), polymorph S400, and the U at which r²SCAN+U meets HSE06: U in + (HSE06 − at U in) / (at U in + 1 − at U in)
element  measured from                       HSE06   at U in  at U in + 1  U (eV)
Gd       the mean of the filled Br p levels  -4.55   -4.664   -5.201       3.79
Ho       the mean of the filled Br p levels  -4.268  -4.279   -4.865       3.98

Mean energy of the shell's filled levels (eV), polymorph S400, and the U at which r²SCAN+U meets HSE06: U in + (HSE06 − at U in) / (at U in + 1 − at U in)
element  measured from                       HSE06   at U in  at U in + 1  U (eV)
Gd       the mean of the filled Br p levels  -4.55   -4.55    -5.089       3.79
Ho       the mean of the filled Br p levels  -4.268  -4.295   -4.873       3.93

U by element, polymorph S400. The U used comes from the state before the last search, as the mean over that element's sites, and the last column is how far it moves when recalculated in that search's lowest state
element  U used (eV)  from              change (eV)
Gd       3.79         matched to HSE06  0.0
Ho       3.98         matched to HSE06  -0.05

Occupation-matrix control in r²SCAN+U, polymorph S400, Gd with 7 electrons: 1 of 1 starts converged (its two orbital bases give 1 distinct high-spin filling), and the lowest 1 are listed
start                                              above lowest (eV an ion)  gap (eV)  moments (μB)
↑ x3 y3 z3 x(y2-z2) y(z2-x2) z(x2-y2) xyz, ↓ none  0.0000                    2.36      Gd |m| 7.02 to 7.02 Ho |m| 4.01 to 4.01

Occupation-matrix control in r²SCAN+U, polymorph S400, Ho with 10 electrons: 63 of 63 starts converged (its two orbital bases give 63 distinct high-spin fillings), and the lowest 10 are listed.
  
start                                                                          above lowest (eV an ion)  gap (eV)  moments (μB)
↑ x3 y3 z3 x(y2-z2) y(z2-x2) z(x2-y2) xyz, ↓ x3 y3 z(x2-y2)                    0.0000                    2.79      Gd |m| 7.02 to 7.02 Ho |m| 4.01 to 4.01
↑ x3 y3 z3 x(y2-z2) y(z2-x2) z(x2-y2) xyz, ↓ x(y2-z2) z(x2-y2) xyz             0.0000                    2.79      Gd |m| 7.02 to 7.02 Ho |m| 4.01 to 4.01
↑ x3 y3 z3 x(y2-z2) y(z2-x2) z(x2-y2) xyz, ↓ y(z2-x2) z(x2-y2) xyz             0.0000                    2.79      Gd |m| 7.02 to 7.02 Ho |m| 4.01 to 4.01
↑ z3 xz2 yz2 z(x2-y2) xyz x(x2-3y2) y(3x2-y2), ↓ z(x2-y2) xyz y(3x2-y2)        0.0003                    2.79      Gd |m| 7.02 to 7.02 Ho |m| 4.01 to 4.01
↑ z3 xz2 yz2 z(x2-y2) xyz x(x2-3y2) y(3x2-y2), ↓ xz2 z(x2-y2) xyz              0.0003                    2.79      Gd |m| 7.02 to 7.02 Ho |m| 4.01 to 4.01
↑ z3 xz2 yz2 z(x2-y2) xyz x(x2-3y2) y(3x2-y2), ↓ z3 yz2 x(x2-3y2)              0.0025                    2.79      Gd |m| 7.02 to 7.02 Ho |m| 4.01 to 4.01
↑ z3 xz2 yz2 z(x2-y2) xyz x(x2-3y2) y(3x2-y2), ↓ yz2 z(x2-y2) x(x2-3y2)        0.0027                    2.79      Gd |m| 7.02 to 7.02 Ho |m| 4.01 to 4.01
↑ z3 xz2 yz2 z(x2-y2) xyz x(x2-3y2) y(3x2-y2), ↓ z3 xz2 y(3x2-y2)              0.0052                    2.78      Gd |m| 7.02 to 7.02 Ho |m| 4.01 to 4.01
↑ z3 xz2 yz2 z(x2-y2) xyz x(x2-3y2) y(3x2-y2), ↓ xz2 z(x2-y2) y(3x2-y2)        0.0053                    2.79      Gd |m| 7.02 to 7.02 Ho |m| 4.01 to 4.01
↑ z3 xz2 yz2 z(x2-y2) xyz x(x2-3y2) y(3x2-y2), ↓ z(x2-y2) x(x2-3y2) y(3x2-y2)  0.0743                    2.55      Gd |m| 7.02 to 7.02 Ho |m| 4.01 to 4.01

U-ramping in r²SCAN+U, polymorph S400
share of U  E (eV)         gap (eV)
0           -238417.95925  0.786
0.1         -238422.41315  1.477
0.2         -238422.2586   1.604
0.4         -238421.97536  1.867
0.6         -238421.73144  2.148
0.8         -238421.51541  2.467
1           -238421.32162  2.793

The routes to the ground state at that U, polymorph S400. Each is named for its start, which the run is free to leave. The fillings tried have the nominal charge's count of electrons, or one within an electron of it. Where none of them beat the state that the search began with, an element's lowest filling is that state's
route                          E (eV)         gap (eV)  moments (μB)
lowest of all                  -238421.32553  2.787     Gd +7.02,+7.02,+7.02,+7.02 Ho +4.01,+4.01,+4.01,+4.01
each element's lowest filling  -238421.32548  2.798     Gd +7.02,+7.02,+7.02,+7.02 Ho +4.01,+4.01,+4.01,+4.01
Our code's search              -238421.32533  2.786     Gd +7.02,+7.02,+7.02,+7.02 Ho +4.01,+4.01,+4.01,+4.01
U-ramping                      -238421.32162  2.793     Gd +7.02,+7.02,+7.02,-7.02 Ho +4.01,+4.01,-4.01,-4.01

Unlike fillings after relaxation of the cell and atoms in r²SCAN+U+D4, polymorph S400. The spin orders are calculated on filling 1
state      atoms  volume (Å³ an atom)  space group  E (eV)         gap (eV)  moments (μB)
filling 1  60     32.027               P1           -238427.13483  2.649     Gd +7.02,+7.02,+7.02,+7.02 Ho +4.01,+4.01,+4.01,+4.01
filling 2  60     32.031               P1           -238427.13475  2.651     Gd +7.02,+7.02,+7.02,+7.02 Ho +4.01,+4.01,+4.01,+4.01

The primitive cell to which the supercells and wavevectors below refer, and its spins, polymorph S400
a =  11.2884   0.0450  -0.0024  (Å; length 11.289)
b =  -3.4662  11.7663   0.0076  (Å; length 12.266)
c =   5.6524  -3.7535  14.4471  (Å; length 15.961)
element  fractional position   moment (μB)
Gd       0.7152 0.1420 0.9163  +7.02
Gd       0.2147 0.6406 0.0453  +7.02
Gd       0.8818 0.8338 0.6771  +7.02
Gd       0.2166 0.6400 0.5449  +7.02
Ho       0.8814 0.8346 0.1774  +4.01
Ho       0.3810 0.3341 0.0477  +4.01
Ho       0.3825 0.3327 0.5467  +4.01
Ho       0.7155 0.1396 0.4152  +4.01

Collinear spin orders in r²SCAN+U, polymorph S400, with the occupation matrices held (which in tests changed such energies by up to about a third): the lowest 14 of 28, each against parallel spins in its own supercell (rows of the matrix on the primitive cell)
supercell    spins             above parallel (meV a primitive cell)  gap (eV)
100/010/001  uduuduuu          -0.190                                 2.65
200/010/001  ddduuddduuudduuu  -0.164                                 2.69
100/010/002  uuuuudddddddduuu  -0.153                                 2.66
100/010/001  uduududu          -0.137                                 2.66
101/010/002  dudududuudududud  -0.051                                 2.66
100/010/001  uudduuud          0.015                                  2.66
100/010/001  uuuduudd          0.053                                  2.65
100/010/001  uduuuudu          0.077                                  2.65
100/010/001  udddduuu          0.092                                  2.66
100/010/001  uuuuuddd          0.093                                  2.65
100/010/001  uudddudd          0.153                                  2.66
101/010/002  duudduududduuddu  0.162                                  2.66
100/010/001  ududduud          0.188                                  2.66
100/010/001  uduuudud          0.190                                  2.65

The order that is called the lowest from here on, polymorph S400
uduuduuu in 100/010/001

Orders of polymorph S400 that are left out of that ranking and of the fit
supercell    spins     above parallel (meV a primitive cell)  why
100/010/001  uududddu  0.972                                  It lies far off the others' fit, as when an f shell's orbitals turn.
100/010/001  uudududu  0.731                                  It lies far off the others' fit, as when an f shell's orbitals turn.

Heisenberg fit, E = −Σ J s·s′ over pairs of unit spins within 7.96 Å, polymorph S400: 28 orders, rms energy 0.302 meV, rms miss of an order that is left out 0.070 meV
pair   distance (Å)  pairs a cell  J (meV)         error (meV)
Gd–Gd  4.53–4.53     1             0.111           0.014
Gd–Gd  4.68–4.68     1             0.085           0.013
Gd–Gd  7.36–7.36     1             not determined
Gd–Gd  7.39–7.39     1             not determined
Gd–Ho  4.51–4.52     2             0.059           0.009
Gd–Ho  4.66–4.66     2             -0.010          0.007
Gd–Ho  7.37–7.39     5             not determined
Gd–Ho  7.40–7.41     3             not determined
Ho–Ho  4.51–4.51     1             0.006           0.013
Ho–Ho  4.64–4.64     1             -0.034          0.013
Ho–Ho  7.37–7.39     2             not determined

Our DFT code, HSE06, polymorph S400, the lowest order, run in supercell 100/010/002
Crystal: 120 atoms, lattice volume = 3843.235 Å³
Magnetization: 44.0000 μB (586.0000 up, 542.0000 down)
Absolute magnetization: 89.8083 μB (∫|ρ↑−ρ↓|, with the PAW one-centre terms)
E sigma→0 (E₀):  -475839.697327 eV

Our DFT code, HSE06, polymorph S400, a rival (uuuuudddddddduuu in 100/010/002), run in supercell 100/010/002
Crystal: 120 atoms, lattice volume = 3843.235 Å³
Magnetization: 0.0000 μB (564.0000 up, 564.0000 down)
Absolute magnetization: 89.8035 μB (∫|ρ↑−ρ↓|, with the PAW one-centre terms)
E sigma→0 (E₀):  -475839.697298 eV

That rival above the lowest order, polymorph S400. It is the closest among the orders that fit one supercell with the lowest, kept their moments before the hybrid and differ from it in the fitted pairs' alignments. The hybrid's difference is rounded to a hundredth of a meV
functional  meV a primitive cell
r²SCAN+U    0.037
HSE06       0.010
other orders that lie below that rival in r²SCAN+U and weren't run in HSE06: 1, the nearest within 0.026 meV of the lowest



The lowest order after its own relaxation in r²SCAN+U+D4, polymorph S400
state         atoms  volume (Å³ an atom)  space group  E (eV)         gap (eV)  moments (μB)
lowest order  60     32.027               P1           -238427.13508  2.655     Gd +7.02,-7.02,+7.02,+7.02 Ho -4.01,+4.01,+4.01,+4.01



Our DFT code, the run with spin–orbit coupling, polymorph S400. Fully relativistic potentials give this energy a zero of its own.
  R²SCAN+U gives a shell that isn't half full too little orbital moment, in an f shell by several times, so its orbital and total
  moments here are unreliable
Magnetization: |M| = 4.0430 μB,  M = (+4.0429, +0.0261, -0.0085) μB
E sigma→0 (E₀):  -238059.966052 eV
--- Hubbard shell moments (per corrected site; Tr N in electrons; μ in μ_B) ---
  shell 0 (Gd): Tr N=7.0595  μ_S=(+0.9873, -0.0007, +0.0001)  μ_L=(+0.0311, +0.0005, -0.0027)  μ=(+1.0185, -0.0002, -0.0026)
  shell 1 (Gd): Tr N=7.0332  μ_S=(-6.9362, +0.0000, +0.0000)  μ_L=(-0.0172, +0.0003, +0.0003)  μ=(-6.9534, +0.0003, +0.0003)
  shell 2 (Gd): Tr N=7.0338  μ_S=(+6.9359, +0.0000, +0.0000)  μ_L=(+0.0168, +0.0003, +0.0003)  μ=(+6.9527, +0.0003, +0.0003)
  shell 3 (Gd): Tr N=7.0333  μ_S=(+6.9362, -0.0000, -0.0000)  μ_L=(+0.0172, -0.0003, -0.0004)  μ=(+6.9534, -0.0003, -0.0004)
  shell 4 (Ho): Tr N=10.0030  μ_S=(-3.8876, +0.0001, +0.0001)  μ_L=(-1.0643, +0.0015, +0.0012)  μ=(-4.9518, +0.0016, +0.0013)
  (the other shells' lines are left out)

Our DFT code, high-frequency dielectric tensor by linear response in HSE06, polymorph S400, and the hybrid's share of exact exchange
  3.739   -0.151   -0.019
 -0.151    3.509    0.000
 -0.019    0.000    3.838
3 / trace = 3 / 11.085 = 0.271
Our DFT code warned that the k-mesh looks too coarse for this response.

On the structure relaxed in r2SCAN+EpsX+D4, polymorph S400 (60 atoms, P1, 31.731 Å³ an atom). The gaps are between the points of a coarse k-mesh, and so are upper limits
method and order                E (eV)         gap (eV)  net moment (μB)  moments (μB)
r2SCAN+EpsX+D4, lowest order    -238379.6666   4.956     22.0             Gd +7.02,-7.02,+7.02,+7.02 Ho -4.01,+4.01,+4.01,+4.01
r2SCAN+EpsX+D4, parallel spins  -238379.66649  4.922     44.0             Gd +7.02,+7.02,+7.02,+7.02 Ho +4.01,+4.01,+4.01,+4.01
HSE06+D4, lowest order          -237934.30836  3.84      22.0             Gd +7.00,-7.00,+7.00,+7.00 Ho -4.00,+4.00,+4.00,+4.00

The lowest order's own cell after that relaxation, and its moments over 0.3 μB, polymorph S400
a =  11.2636   0.0459  -0.0025  (Å; length 11.264)
b =  -3.4574  11.7175  -0.0024  (Å; length 12.217)
c =   5.6395  -3.7498  14.4076  (Å; length 15.920)
element  fractional position   moment (μB)
Gd       0.7155 0.1418 0.9166  +7.02
Gd       0.2148 0.6406 0.0452  -7.02
Gd       0.8820 0.8337 0.6764  +7.02
Gd       0.2167 0.6400 0.5448  +7.02
Ho       0.8812 0.8343 0.1768  -4.01
Ho       0.3810 0.3341 0.0476  +4.01
Ho       0.3823 0.3327 0.5467  +4.01
Ho       0.7155 0.1397 0.4156  +4.01

Starting structure, polymorph S474 (state S457), from a relaxation in r²SCAN+rVV10 that didn't meet its tolerances
atoms  volume (Å³ an atom)
30     31.459

Our DFT code, linear response in r²SCAN+U, polymorph S474, in a first state, with U in = Gd 4.0 eV, Ho 4.0 eV, cell repeated 1×1×1
Crystal: 30 atoms, lattice volume = 943.755 Å³
The response gave no U.

Mean energy of the shell's filled levels (eV), polymorph S474, and the U at which r²SCAN+U meets HSE06: U in + (HSE06 − at U in) / (at U in + 1 − at U in)
element  measured from                       HSE06   at U in  at U in + 1  U (eV)
Gd       the mean of the filled Br p levels  -4.496  -4.589   -5.129       3.83
Ho       the mean of the filled Br p levels  -4.232  -4.261   -4.838       3.95

Mean energy of the shell's filled levels (eV), polymorph S474, and the U at which r²SCAN+U meets HSE06: U in + (HSE06 − at U in) / (at U in + 1 − at U in)
element  measured from                       HSE06   at U in  at U in + 1  U (eV)
Gd       the mean of the filled Br p levels  -4.496  -4.498   -5.04        3.83
Ho       the mean of the filled Br p levels  -4.232  -4.228   -4.809       3.96

U by element, polymorph S474. The U used comes from the state before the last search, as the mean over that element's sites, and the last column is how far it moves when recalculated in that search's lowest state
element  U used (eV)  from              change (eV)
Gd       3.83         matched to HSE06  0.0
Ho       3.95         matched to HSE06  0.01

Occupation-matrix control in r²SCAN+U, polymorph S474, Gd with 7 electrons: 1 of 1 starts converged (its two orbital bases give 1 distinct high-spin filling), and the lowest 1 are listed
start                                              above lowest (eV an ion)  gap (eV)  moments (μB)
↑ x3 y3 z3 x(y2-z2) y(z2-x2) z(x2-y2) xyz, ↓ none  0.0000                    2.73      Gd +7.02,+7.02 Ho +4.01,+4.01

Occupation-matrix control in r²SCAN+U, polymorph S474, Ho with 10 electrons: 63 of 63 starts converged (its two orbital bases give 63 distinct high-spin fillings), and the lowest 10 are listed.
  
start                                                                          above lowest (eV an ion)  gap (eV)  moments (μB)
↑ x3 y3 z3 x(y2-z2) y(z2-x2) z(x2-y2) xyz, ↓ y3 x(y2-z2) z(x2-y2)              0.0000                    2.73      Gd +7.02,+7.02 Ho +4.01,+4.01
↑ x3 y3 z3 x(y2-z2) y(z2-x2) z(x2-y2) xyz, ↓ y(z2-x2) z(x2-y2) xyz             0.0000                    2.73      Gd +7.02,+7.02 Ho +4.01,+4.01
↑ x3 y3 z3 x(y2-z2) y(z2-x2) z(x2-y2) xyz, ↓ x(y2-z2) z(x2-y2) xyz             0.0000                    2.72      Gd +7.02,+7.02 Ho +4.01,+4.01
↑ z3 xz2 yz2 z(x2-y2) xyz x(x2-3y2) y(3x2-y2), ↓ z3 xz2 y(3x2-y2)              0.0030                    2.72      Gd +7.02,+7.02 Ho +4.01,+4.01
↑ z3 xz2 yz2 z(x2-y2) xyz x(x2-3y2) y(3x2-y2), ↓ xz2 z(x2-y2) y(3x2-y2)        0.0032                    2.74      Gd +7.02,+7.02 Ho +4.01,+4.01
↑ z3 xz2 yz2 z(x2-y2) xyz x(x2-3y2) y(3x2-y2), ↓ z3 yz2 x(x2-3y2)              0.0060                    2.72      Gd +7.02,+7.02 Ho +4.01,+4.01
↑ z3 xz2 yz2 z(x2-y2) xyz x(x2-3y2) y(3x2-y2), ↓ yz2 z(x2-y2) x(x2-3y2)        0.0061                    2.74      Gd +7.02,+7.02 Ho +4.01,+4.01
↑ z3 xz2 yz2 z(x2-y2) xyz x(x2-3y2) y(3x2-y2), ↓ z(x2-y2) x(x2-3y2) y(3x2-y2)  0.0755                    2.49      Gd +7.02,+7.02 Ho +4.01,+4.01
↑ x3 y3 z3 x(y2-z2) y(z2-x2) z(x2-y2) xyz, ↓ x(y2-z2) y(z2-x2) z(x2-y2)        0.0758                    2.51      Gd +7.02,+7.02 Ho +4.01,+4.01
↑ z3 xz2 yz2 z(x2-y2) xyz x(x2-3y2) y(3x2-y2), ↓ xz2 yz2 z(x2-y2)              0.0758                    2.49      Gd +7.02,+7.02 Ho +4.01,+4.01

U-ramping in r²SCAN+U, polymorph S474
share of U  E (eV)         gap (eV)
0           -119211.27084  1.33
0.1         -119211.18741  1.436
0.2         -119211.10959  1.548
0.4         -119210.96916  1.815
0.6         -119210.84571  2.104
0.8         -119210.73651  2.408
1           -119210.63877  2.728

The routes to the ground state at that U, polymorph S474. Each is named for its start, which the run is free to leave. The fillings tried have the nominal charge's count of electrons, or one within an electron of it. Where none of them beat the state that the search began with, an element's lowest filling is that state's
route                          E (eV)         gap (eV)  moments (μB)
lowest of all                  -119210.63945  2.723     Gd +7.02,+7.02 Ho +4.01,+4.01
each element's lowest filling  -119210.63945  2.73      Gd +7.02,+7.02 Ho +4.01,+4.01
Our code's search              -119210.63945  2.723     Gd +7.02,+7.02 Ho +4.01,+4.01
U-ramping                      -119210.63877  2.728     Gd +7.02,+7.02 Ho -4.01,-4.01

Unlike fillings after relaxation of the cell and atoms in r²SCAN+U+D4, polymorph S474. The spin orders are calculated on filling 2
state      atoms  volume (Å³ an atom)  space group  E (eV)         gap (eV)  moments (μB)
filling 1  30     32.164               P1           -119213.55105  2.718     Gd +7.02,+7.02 Ho +4.01,+4.01
filling 2  30     32.163               P1           -119213.55109  2.719     Gd +7.02,+7.02 Ho +4.01,+4.01

The primitive cell to which the supercells and wavevectors below refer, and its spins, polymorph S474
a =   7.9876  -0.0356   0.0033  (Å; length 7.988)
b =   1.8522   8.5240   0.0359  (Å; length 8.723)
c =   3.8789   1.1635  14.1642  (Å; length 14.732)
element  fractional position   moment (μB)
Gd       0.6066 0.8589 0.8417  +7.02
Gd       0.6066 0.8587 0.3417  +7.02
Ho       0.5061 0.3844 0.7706  +4.01
Ho       0.5061 0.3843 0.2707  +4.01

Collinear spin orders in r²SCAN+U, polymorph S474, with the occupation matrices held (which in tests changed such energies by up to about a third): the lowest 14 of 18, each against parallel spins in its own supercell (rows of the matrix on the primitive cell)
supercell    spins         above parallel (meV a primitive cell)  gap (eV)
110/020/001  uudddduu      -0.142                                 2.73
200/010/001  uuuudddd      -0.127                                 2.73
110/020/001  udduduud      -0.094                                 2.73
200/010/001  ududdudu      -0.073                                 2.73
100/010/001  udud          -0.061                                 2.73
100/020/001  udduduud      -0.057                                 2.73
100/010/003  uuuuuuuuudud  -0.020                                 2.72
100/020/001  uudddduu      0.007                                  2.73
110/020/001  uuuudddd      0.107                                  2.73
100/010/001  uduu          0.150                                  2.73
100/020/001  ududdudu      0.162                                  2.73
110/020/001  ududdudu      0.162                                  2.73
100/010/001  uuud          0.200                                  2.73
100/020/001  uuuudddd      0.214                                  2.73

The order that is called the lowest from here on, polymorph S474
uudddduu in 110/020/001

Heisenberg fit, E = −Σ J s·s′ over pairs of unit spins within 7.97 Å, polymorph S474: 18 orders, rms energy 0.193 meV, rms miss of an order that is left out 0.100 meV
pair   distance (Å)  pairs a cell  J (meV)         error (meV)
Gd–Gd  7.37–7.37     2             not determined
Gd–Ho  4.51–4.51     2             0.060           0.008
Gd–Ho  4.68–4.68     2             0.005           0.008
Gd–Ho  7.02–7.02     2             not determined
Gd–Ho  7.40–7.40     2             not determined
Ho–Ho  7.37–7.37     2             not determined

Our DFT code, HSE06, polymorph S474, the lowest order, run in supercell 110/020/001
Crystal: 60 atoms, lattice volume = 1929.771 Å³
Magnetization: 0.0000 μB (282.0000 up, 282.0000 down)
Absolute magnetization: 44.8904 μB (∫|ρ↑−ρ↓|, with the PAW one-centre terms)
E sigma→0 (E₀):  -237919.947216 eV

Our DFT code, HSE06, polymorph S474, a rival (udud in 100/010/001), run in supercell 110/020/001
Crystal: 60 atoms, lattice volume = 1929.771 Å³
Magnetization: 0.0000 μB (282.0000 up, 282.0000 down)
Absolute magnetization: 44.9017 μB (∫|ρ↑−ρ↓|, with the PAW one-centre terms)
E sigma→0 (E₀):  -237919.947099 eV

That rival above the lowest order, polymorph S474. It is the closest among the orders that fit one supercell with the lowest, kept their moments before the hybrid and differ from it in the fitted pairs' alignments. The hybrid's difference is rounded to a hundredth of a meV
functional  meV a primitive cell
r²SCAN+U    0.080
HSE06       0.060
other orders that lie below that rival in r²SCAN+U and weren't run in HSE06: 3, the nearest within 0.014 meV of the lowest

No Monte Carlo for polymorph S474, as the fit doesn't determine the couplings: it misses an order that is left out by over two fifths of the rms energy
range of the orders' energies, a spin, over k_B (K): 1.6

The lowest order after its own relaxation in r²SCAN+U+D4, polymorph S474. A supercell has its own k-mesh, so this energy doesn't compare with the primitive cell's
state         atoms  volume (Å³ an atom)  space group  E (eV)         gap (eV)  moments (μB)
lowest order  60     32.163               P1           -238427.13224  2.73      Gd +7.02,+7.02,-7.02,-7.02 Ho -4.01,-4.01,+4.01,+4.01



Our DFT code, the run with spin–orbit coupling, polymorph S474. Fully relativistic potentials give this energy a zero of its own.
  R²SCAN+U gives a shell that isn't half full too little orbital moment, in an f shell by several times, so its orbital and total
  moments here are unreliable
Magnetization: |M| = 0.0000 μB,  M = (-0.0000, +0.0000, -0.0000) μB
E sigma→0 (E₀):  -238067.014689 eV
--- Hubbard shell moments (per corrected site; Tr N in electrons; μ in μ_B) ---
  shell 0 (Gd): Tr N=7.0330  μ_S=(+6.9365, -0.0000, -0.0000)  μ_L=(+0.0168, -0.0002, +0.0000)  μ=(+6.9532, -0.0002, -0.0000)
  shell 1 (Gd): Tr N=7.0330  μ_S=(+6.9365, -0.0000, -0.0000)  μ_L=(+0.0168, -0.0002, +0.0000)  μ=(+6.9532, -0.0002, -0.0000)
  shell 2 (Ho): Tr N=10.0036  μ_S=(-3.8872, +0.0001, +0.0001)  μ_L=(-1.0629, +0.0010, +0.0017)  μ=(-4.9501, +0.0011, +0.0018)
  shell 3 (Ho): Tr N=10.0035  μ_S=(-3.8873, +0.0001, +0.0001)  μ_L=(-1.0629, +0.0010, +0.0017)  μ=(-4.9502, +0.0011, +0.0018)
  shell 4 (Gd): Tr N=7.0330  μ_S=(-6.9365, +0.0000, +0.0000)  μ_L=(-0.0168, +0.0002, -0.0000)  μ=(-6.9532, +0.0002, +0.0000)
  (the other shells' lines are left out)

Our DFT code, high-frequency dielectric tensor by linear response in HSE06, polymorph S474, and the hybrid's share of exact exchange
  3.784   -0.039   -0.034
 -0.038    3.854   -0.051
 -0.034   -0.051    3.456
3 / trace = 3 / 11.093 = 0.27
Our DFT code warned that the k-mesh looks too coarse for this response.

On the structure relaxed in r2SCAN+EpsX+D4, polymorph S474 (60 atoms, P1, 31.771 Å³ an atom). The gaps are between the points of a coarse k-mesh, and so are upper limits
method and order                E (eV)         gap (eV)  net moment (μB)  moments (μB)
r2SCAN+EpsX+D4, lowest order    -238379.74349  4.967     0.0              Gd +7.02,+7.02,-7.02,-7.02 Ho -4.01,-4.01,+4.01,+4.01
r2SCAN+EpsX+D4, parallel spins  -238379.74329  4.924     44.0             Gd +7.02,+7.02,+7.02,+7.02 Ho +4.01,+4.01,+4.01,+4.01
HSE06+D4, lowest order          -237934.19923  3.829     0.0              Gd +7.00,+7.00,-7.00,-7.00 Ho -4.00,-4.00,+4.00,+4.00

The lowest order's own cell after that relaxation, and its moments over 0.3 μB, polymorph S474
a =   6.1749  -8.5999  -0.0804  (Å; length 10.587)
b =  -9.7338  -8.4071  -0.0603  (Å; length 12.862)
c =  -3.8306  -1.1958 -14.0613  (Å; length 14.623)
element  fractional position   moment (μB)
Gd       0.3751 0.7656 0.1594  +7.02
Gd       0.3751 0.7657 0.6593  +7.02
Ho       0.5598 0.0558 0.2299  -4.01
Ho       0.5598 0.0558 0.7298  -4.01
Gd       0.8751 0.2656 0.1594  -7.02
Gd       0.8751 0.2657 0.6593  -7.02
Ho       0.0598 0.5558 0.2299  +4.01
Ho       0.0598 0.5558 0.7298  +4.01
